# Tests for magnetic moments: ErAs3O9

The nominal charges in ErAs3O9 are Er +3, As +5 and O -2.

Our DFT code, spin-polarised r²SCAN+U with U in eV of Er 3.35 (matched to HSE06), polymorph S1, seeded moments: free atoms (some lines and columns)
Crystal: 26 atoms, lattice volume = 296.205 Å³
Starting moments: Σ|m| = 6 μB on 2 of 26 sites
SCF iter   1: F=-63282.878280 eV  dr2=3.53e2  M=0.172 μB ∫|m|=0.562 μB
SCF iter   2: F=-63528.431401 eV  dr2=4.30e1  M=6.250 μB ∫|m|=6.649 μB
SCF iter  11: F=-63621.150316 eV  dr2=3.51e-2  M=6.000 μB ∫|m|=6.060 μB
SCF iter  21: F=-63621.183910 eV  dr2=4.26e-6  M=6.000 μB ∫|m|=6.058 μB
SCF converged after 21 iterations
Magnetization: 6.0000 μB (124.0000 up, 118.0000 down)
Absolute magnetization: 6.0465 μB (∫|ρ↑−ρ↓|, with the PAW one-centre terms)
E sigma→0 (E₀):  -63621.183910 eV

Our DFT code, spin-polarised r²SCAN+U with U in eV of Er 3.35 (matched to HSE06), polymorph S1, seeded moments: nominal charges (some lines and columns)
Crystal: 26 atoms, lattice volume = 296.205 Å³
Starting moments: Σ|m| = 5.7 μB on 2 of 26 sites
SCF iter   1: dr2=3.53e2  M=0.164 μB ∫|m|=0.535 μB
SCF iter   2: dr2=3.61e1  M=6.000 μB ∫|m|=6.153 μB
SCF iter  11: F=-63617.749240 eV  dr2=4.18e-3  M=6.000 μB ∫|m|=6.041 μB
SCF iter  21: F=-63617.755075 eV  dr2=2.14e-6  M=6.000 μB ∫|m|=6.031 μB
SCF converged after 21 iterations
Magnetization: 6.0000 μB (124.0000 up, 118.0000 down)
Absolute magnetization: 6.0214 μB (∫|ρ↑−ρ↓|, with the PAW one-centre terms)
E sigma→0 (E₀):  -63617.755075 eV

Our DFT code, spin-polarised r²SCAN+U with U in eV of Er 3.35 (matched to HSE06), polymorph S1, seeded moments: last state (some lines and columns)
Crystal: 26 atoms, lattice volume = 296.205 Å³
Starting moments: Σ|m| = 5.9 μB on 2 of 26 sites
SCF iter   1: dr2=3.53e2  M=0.169 μB ∫|m|=0.554 μB
SCF iter   2: dr2=3.67e1  M=6.000 μB ∫|m|=6.242 μB
SCF iter   8: dr2=2.07e-2  M=6.000 μB ∫|m|=6.085 μB
SCF iter  15: F=-63621.183916 eV  dr2=3.05e-6  M=6.000 μB ∫|m|=6.058 μB
SCF converged after 15 iterations
Magnetization: 6.0000 μB (124.0000 up, 118.0000 down)
Absolute magnetization: 6.0464 μB (∫|ρ↑−ρ↓|, with the PAW one-centre terms)
E sigma→0 (E₀):  -63621.183916 eV

Our DFT code, spin-polarised r²SCAN+U with U in eV of Er 3.28 (matched to HSE06), polymorph S12, seeded moments: free atoms (some lines and columns)
Crystal: 52 atoms, lattice volume = 803.571 Å³
Starting moments: Σ|m| = 12 μB on 4 of 52 sites
SCF iter   1: F=-126457.983424 eV  dr2=8.21e2  M=0.242 μB ∫|m|=1.202 μB
SCF iter   2: F=-126880.675981 eV  dr2=2.07e2  M=16.751 μB ∫|m|=17.263 μB
SCF iter  16: F=-127241.609905 eV  dr2=3.51e-3  M=12.000 μB ∫|m|=12.135 μB
SCF iter  30: F=-127241.938837 eV  dr2=1.60e-7  M=12.000 μB ∫|m|=12.144 μB
SCF converged after 30 iterations
Magnetization: 12.0000 μB (248.0000 up, 236.0000 down)
Absolute magnetization: 12.1197 μB (∫|ρ↑−ρ↓|, with the PAW one-centre terms)
E sigma→0 (E₀):  -127241.938837 eV

Our DFT code, spin-polarised r²SCAN+U with U in eV of Er 3.28 (matched to HSE06), polymorph S12, seeded moments: nominal charges (some lines and columns)
Crystal: 52 atoms, lattice volume = 803.571 Å³
Starting moments: Σ|m| = 11.4 μB on 4 of 52 sites
SCF iter   1: dr2=8.21e2  M=0.237 μB ∫|m|=1.145 μB
SCF iter   2: dr2=9.52e1  M=12.500 μB ∫|m|=12.762 μB
SCF iter  19: F=-127235.143071 eV  dr2=4.02e-6  M=12.000 μB ∫|m|=12.068 μB
SCF iter  36: F=-127235.145772 eV  dr2=1.99e-6  M=12.000 μB ∫|m|=12.068 μB
SCF converged after 36 iterations
Magnetization: 12.0000 μB (248.0000 up, 236.0000 down)
Absolute magnetization: 12.0479 μB (∫|ρ↑−ρ↓|, with the PAW one-centre terms)
E sigma→0 (E₀):  -127235.145772 eV

Our DFT code, spin-polarised r²SCAN+U with U in eV of Er 3.28 (matched to HSE06), polymorph S12, seeded moments: last state (some lines and columns)
Crystal: 52 atoms, lattice volume = 803.571 Å³
Starting moments: Σ|m| = 11.8 μB on 4 of 52 sites
SCF iter   1: dr2=8.21e2  M=0.243 μB ∫|m|=1.183 μB
SCF iter   2: dr2=9.76e1  M=12.500 μB ∫|m|=13.072 μB
SCF iter   8: dr2=4.93e-2  M=12.000 μB ∫|m|=12.193 μB
SCF iter  15: F=-127241.955292 eV  dr2=4.89e-6  M=12.000 μB ∫|m|=12.141 μB
SCF converged after 15 iterations
Magnetization: 12.0000 μB (248.0000 up, 236.0000 down)
Absolute magnetization: 12.1169 μB (∫|ρ↑−ρ↓|, with the PAW one-centre terms)
E sigma→0 (E₀):  -127241.955292 eV

Our DFT code, spin-polarised r²SCAN+U with U in eV of Er 3.28 (matched to HSE06), polymorph S13, seeded moments: free atoms (some lines and columns)
Crystal: 52 atoms, lattice volume = 774.738 Å³
Starting moments: Σ|m| = 12 μB on 4 of 52 sites
SCF iter   1: F=-126456.852348 eV  dr2=8.22e2  M=0.270 μB ∫|m|=1.219 μB
SCF iter   2: F=-126823.817297 eV  dr2=2.68e2  M=16.475 μB ∫|m|=16.917 μB
SCF iter  19: F=-127241.259635 eV  dr2=7.98e-3  M=12.000 μB ∫|m|=12.150 μB
SCF iter  36: F=-127241.775777 eV  dr2=4.53e-7  M=12.000 μB ∫|m|=12.149 μB
SCF converged after 36 iterations
Magnetization: 12.0000 μB (248.0000 up, 236.0000 down)
Absolute magnetization: 12.1246 μB (∫|ρ↑−ρ↓|, with the PAW one-centre terms)
E sigma→0 (E₀):  -127241.775777 eV

Our DFT code, spin-polarised r²SCAN+U with U in eV of Er 3.28 (matched to HSE06), polymorph S13, seeded moments: nominal charges (some lines and columns)
Crystal: 52 atoms, lattice volume = 774.738 Å³
Starting moments: Σ|m| = 11.4 μB on 4 of 52 sites
SCF iter   1: dr2=8.22e2  M=0.263 μB ∫|m|=1.161 μB
SCF iter   2: dr2=9.22e1  M=12.250 μB ∫|m|=12.553 μB
SCF iter  39: F=-127234.991988 eV  dr2=2.50e-6  M=12.000 μB ∫|m|=12.070 μB
SCF iter  77: F=-127234.995591 eV  dr2=1.21e-6  M=12.000 μB ∫|m|=12.070 μB
SCF converged after 77 iterations
Magnetization: 12.0000 μB (248.0000 up, 236.0000 down)
Absolute magnetization: 12.0502 μB (∫|ρ↑−ρ↓|, with the PAW one-centre terms)
E sigma→0 (E₀):  -127234.995591 eV

Our DFT code, spin-polarised r²SCAN+U with U in eV of Er 3.28 (matched to HSE06), polymorph S13, seeded moments: last state (some lines and columns)
Crystal: 52 atoms, lattice volume = 774.738 Å³
Starting moments: Σ|m| = 11.8 μB on 4 of 52 sites
SCF iter   1: dr2=8.22e2  M=0.272 μB ∫|m|=1.200 μB
SCF iter   2: dr2=9.50e1  M=12.250 μB ∫|m|=12.952 μB
SCF iter   9: dr2=1.58e-2  M=12.000 μB ∫|m|=12.171 μB
SCF iter  16: F=-127241.757658 eV  dr2=3.34e-6  M=12.000 μB ∫|m|=12.151 μB
SCF converged after 16 iterations
Magnetization: 12.0000 μB (248.0000 up, 236.0000 down)
Absolute magnetization: 12.1272 μB (∫|ρ↑−ρ↓|, with the PAW one-centre terms)
E sigma→0 (E₀):  -127241.757658 eV

Our DFT code, spin-polarised r²SCAN+U with U in eV of Er 3.27 (matched to HSE06), polymorph S15, seeded moments: free atoms (some lines and columns)
Crystal: 52 atoms, lattice volume = 790.219 Å³
Starting moments: Σ|m| = 12 μB on 4 of 52 sites
SCF iter   1: F=-126457.874885 eV  dr2=8.21e2  M=0.162 μB ∫|m|=1.154 μB
SCF iter   2: F=-126749.546414 eV  dr2=3.38e2  M=16.569 μB ∫|m|=17.140 μB
SCF iter  31: F=-127206.033963 eV  dr2=2.92e1  M=10.000 μB ∫|m|=10.265 μB
SCF iter  60: F=-127239.561063 eV  dr2=1.96e-7  M=10.000 μB ∫|m|=10.341 μB
SCF converged after 60 iterations
Magnetization: 10.0000 μB (247.0000 up, 237.0000 down)
Absolute magnetization: 11.0055 μB (∫|ρ↑−ρ↓|, with the PAW one-centre terms)
E sigma→0 (E₀):  -127239.561063 eV

Our DFT code, spin-polarised r²SCAN+U with U in eV of Er 3.27 (matched to HSE06), polymorph S15, seeded moments: nominal charges (some lines and columns)
Crystal: 52 atoms, lattice volume = 790.219 Å³
Starting moments: Σ|m| = 11.4 μB on 4 of 52 sites
SCF iter   1: dr2=8.21e2  M=0.158 μB ∫|m|=1.096 μB
SCF iter   2: dr2=9.76e1  M=12.500 μB ∫|m|=12.785 μB
SCF iter  26: F=-127234.827536 eV  dr2=2.37e-6  M=12.000 μB ∫|m|=12.070 μB
SCF iter  51: F=-127234.833622 eV  dr2=1.29e-6  M=12.000 μB ∫|m|=12.070 μB
SCF converged after 51 iterations
Magnetization: 12.0000 μB (248.0000 up, 236.0000 down)
Absolute magnetization: 12.0498 μB (∫|ρ↑−ρ↓|, with the PAW one-centre terms)
E sigma→0 (E₀):  -127234.833622 eV

Our DFT code, spin-polarised r²SCAN+U with U in eV of Er 3.27 (matched to HSE06), polymorph S15, seeded moments: last state (some lines and columns)
Crystal: 52 atoms, lattice volume = 790.219 Å³
Starting moments: Σ|m| = 11.8 μB on 4 of 52 sites
SCF iter   1: dr2=8.21e2  M=0.161 μB ∫|m|=1.132 μB
SCF iter   2: dr2=1.00e2  M=12.500 μB ∫|m|=13.155 μB
SCF iter   9: dr2=1.26e-2  M=12.000 μB ∫|m|=12.146 μB
SCF iter  17: F=-127241.566686 eV  dr2=4.96e-7  M=12.000 μB ∫|m|=12.157 μB
SCF converged after 17 iterations
Magnetization: 12.0000 μB (248.0000 up, 236.0000 down)
Absolute magnetization: 12.1328 μB (∫|ρ↑−ρ↓|, with the PAW one-centre terms)
E sigma→0 (E₀):  -127241.566686 eV

Our DFT code, spin-polarised r²SCAN+U with U in eV of Er 3.36 (matched to HSE06), polymorph S3, seeded moments: free atoms (some lines and columns)
Crystal: 52 atoms, lattice volume = 590.208 Å³
Starting moments: Σ|m| = 12 μB on 4 of 52 sites
SCF iter   1: F=-126520.956470 eV  dr2=7.56e2  M=0.308 μB ∫|m|=1.188 μB
SCF iter   2: F=-127059.554759 eV  dr2=8.73e1  M=12.250 μB ∫|m|=13.080 μB
SCF iter  13: F=-127242.274760 eV  dr2=6.16e-2  M=12.000 μB ∫|m|=12.120 μB
SCF iter  24: F=-127242.306951 eV  dr2=2.58e-6  M=12.000 μB ∫|m|=12.117 μB
SCF converged after 24 iterations
Magnetization: 12.0000 μB (248.0000 up, 236.0000 down)
Absolute magnetization: 12.0936 μB (∫|ρ↑−ρ↓|, with the PAW one-centre terms)
E sigma→0 (E₀):  -127242.306951 eV

Our DFT code, spin-polarised r²SCAN+U with U in eV of Er 3.36 (matched to HSE06), polymorph S3, seeded moments: nominal charges (some lines and columns)
Crystal: 52 atoms, lattice volume = 590.208 Å³
Starting moments: Σ|m| = 11.4 μB on 4 of 52 sites
SCF iter   1: dr2=7.56e2  M=0.294 μB ∫|m|=1.129 μB
SCF iter   2: dr2=7.34e1  M=12.000 μB ∫|m|=12.317 μB
SCF iter  12: F=-127235.446262 eV  dr2=1.30e-3  M=12.000 μB ∫|m|=12.063 μB
SCF iter  22: F=-127235.443384 eV  dr2=2.34e-6  M=12.000 μB ∫|m|=12.063 μB
SCF converged after 22 iterations
Magnetization: 12.0000 μB (248.0000 up, 236.0000 down)
Absolute magnetization: 12.0432 μB (∫|ρ↑−ρ↓|, with the PAW one-centre terms)
E sigma→0 (E₀):  -127235.443384 eV

Our DFT code, spin-polarised r²SCAN+U with U in eV of Er 3.36 (matched to HSE06), polymorph S3, seeded moments: last state (some lines and columns)
Crystal: 52 atoms, lattice volume = 590.208 Å³
Starting moments: Σ|m| = 11.8 μB on 4 of 52 sites
SCF iter   1: dr2=7.56e2  M=0.303 μB ∫|m|=1.167 μB
SCF iter   2: dr2=7.45e1  M=12.000 μB ∫|m|=12.493 μB
SCF iter   9: dr2=1.69e-2  M=12.000 μB ∫|m|=12.110 μB
SCF iter  17: F=-127242.306954 eV  dr2=1.15e-6  M=12.000 μB ∫|m|=12.117 μB
SCF converged after 17 iterations
Magnetization: 12.0000 μB (248.0000 up, 236.0000 down)
Absolute magnetization: 12.0937 μB (∫|ρ↑−ρ↓|, with the PAW one-centre terms)
E sigma→0 (E₀):  -127242.306954 eV

Our DFT code, spin-polarised r²SCAN+U with U in eV of Er 3.75 (matched to HSE06), polymorph S4, seeded moments: free atoms (some lines and columns)
Crystal: 52 atoms, lattice volume = 588.097 Å³
Starting moments: Σ|m| = 12 μB on 4 of 52 sites
SCF iter   1: F=-126536.363773 eV  dr2=7.37e2  M=0.397 μB ∫|m|=1.233 μB
SCF iter   2: F=-126678.669571 eV  dr2=4.54e2  M=12.250 μB ∫|m|=13.149 μB
SCF iter  15: F=-127240.666164 eV  dr2=5.24e-1  M=12.000 μB ∫|m|=12.127 μB
SCF iter  28: F=-127242.048081 eV  dr2=3.03e-6  M=12.000 μB ∫|m|=12.123 μB
SCF converged after 28 iterations
Magnetization: 12.0000 μB (248.0000 up, 236.0000 down)
Absolute magnetization: 12.0993 μB (∫|ρ↑−ρ↓|, with the PAW one-centre terms)
E sigma→0 (E₀):  -127242.048081 eV

Our DFT code, spin-polarised r²SCAN+U with U in eV of Er 3.75 (matched to HSE06), polymorph S4, seeded moments: nominal charges (some lines and columns)
Crystal: 52 atoms, lattice volume = 588.097 Å³
Starting moments: Σ|m| = 11.4 μB on 4 of 52 sites
SCF iter   1: dr2=7.37e2  M=0.378 μB ∫|m|=1.170 μB
SCF iter   2: dr2=7.26e1  M=12.000 μB ∫|m|=12.316 μB
SCF iter  12: F=-127235.155621 eV  dr2=1.10e-3  M=12.000 μB ∫|m|=12.061 μB
SCF iter  22: F=-127235.153900 eV  dr2=3.45e-6  M=12.000 μB ∫|m|=12.062 μB
SCF converged after 22 iterations
Magnetization: 12.0000 μB (248.0000 up, 236.0000 down)
Absolute magnetization: 12.0415 μB (∫|ρ↑−ρ↓|, with the PAW one-centre terms)
E sigma→0 (E₀):  -127235.153900 eV

Our DFT code, spin-polarised r²SCAN+U with U in eV of Er 3.75 (matched to HSE06), polymorph S4, seeded moments: last state (some lines and columns)
Crystal: 52 atoms, lattice volume = 588.097 Å³
Starting moments: Σ|m| = 11.72 μB on 4 of 52 sites
SCF iter   1: dr2=7.37e2  M=0.390 μB ∫|m|=1.203 μB
SCF iter   2: dr2=1.03e2  M=13.873 μB ∫|m|=14.159 μB
SCF iter  12: F=-127238.030359 eV  dr2=4.30e-2  M=12.000 μB ∫|m|=12.086 μB
SCF iter  23: F=-127238.047842 eV  dr2=2.31e-5  M=12.000 μB ∫|m|=12.087 μB
SCF converged after 23 iterations
Magnetization: 12.0000 μB (248.0000 up, 236.0000 down)
Absolute magnetization: 12.0641 μB (∫|ρ↑−ρ↓|, with the PAW one-centre terms)
E sigma→0 (E₀):  -127238.021546 eV

Our DFT code, spin-polarised r²SCAN+U with U in eV of Er 3.46 (matched to HSE06), polymorph S5, seeded moments: free atoms (some lines and columns)
Crystal: 52 atoms, lattice volume = 586.141 Å³
Starting moments: Σ|m| = 12 μB on 4 of 52 sites
SCF iter   1: F=-126519.938337 eV  dr2=7.57e2  M=0.212 μB ∫|m|=1.180 μB
SCF iter   2: F=-126756.111865 eV  dr2=5.32e2  M=0.517 μB ∫|m|=1.185 μB
SCF iter  17: F=-127241.328175 eV  dr2=4.22e-1  M=12.000 μB ∫|m|=12.086 μB
SCF iter  33: F=-127242.048159 eV  dr2=5.83e-6  M=12.000 μB ∫|m|=12.116 μB
SCF converged after 33 iterations
Magnetization: 12.0000 μB (248.0000 up, 236.0000 down)
Absolute magnetization: 12.0931 μB (∫|ρ↑−ρ↓|, with the PAW one-centre terms)
E sigma→0 (E₀):  -127242.048159 eV

Our DFT code, spin-polarised r²SCAN+U with U in eV of Er 3.46 (matched to HSE06), polymorph S5, seeded moments: nominal charges (some lines and columns)
Crystal: 52 atoms, lattice volume = 586.141 Å³
Starting moments: Σ|m| = 11.4 μB on 4 of 52 sites
SCF iter   1: dr2=7.57e2  M=0.202 μB ∫|m|=1.120 μB
SCF iter   2: dr2=7.25e1  M=12.000 μB ∫|m|=12.321 μB
SCF iter  12: F=-127235.170935 eV  dr2=1.55e-3  M=12.000 μB ∫|m|=12.060 μB
SCF iter  22: F=-127235.167982 eV  dr2=2.88e-6  M=12.000 μB ∫|m|=12.062 μB
SCF converged after 22 iterations
Magnetization: 12.0000 μB (248.0000 up, 236.0000 down)
Absolute magnetization: 12.0424 μB (∫|ρ↑−ρ↓|, with the PAW one-centre terms)
E sigma→0 (E₀):  -127235.167982 eV

Our DFT code, spin-polarised r²SCAN+U with U in eV of Er 3.46 (matched to HSE06), polymorph S5, seeded moments: last state (some lines and columns)
Crystal: 52 atoms, lattice volume = 586.141 Å³
Starting moments: Σ|m| = 9.82 μB on 4 of 52 sites
SCF iter   1: dr2=7.57e2  M=0.189 μB ∫|m|=0.987 μB
SCF iter   2: dr2=7.34e1  M=10.000 μB ∫|m|=10.674 μB
SCF iter   9: dr2=3.33e-2  M=10.000 μB ∫|m|=10.319 μB
SCF iter  16: F=-127240.002229 eV  dr2=1.49e-5  M=10.000 μB ∫|m|=10.319 μB
SCF converged after 16 iterations
Magnetization: 10.0000 μB (247.0000 up, 237.0000 down)
Absolute magnetization: 10.9725 μB (∫|ρ↑−ρ↓|, with the PAW one-centre terms)
E sigma→0 (E₀):  -127240.002229 eV

Our DFT code, spin-polarised r²SCAN+U with U in eV of Er 3.35 (matched to HSE06), polymorph S6, seeded moments: free atoms (some lines and columns)
Crystal: 52 atoms, lattice volume = 587.628 Å³
Starting moments: Σ|m| = 12 μB on 4 of 52 sites
SCF iter   1: F=-126371.581936 eV  dr2=9.24e2  M=0.310 μB ∫|m|=1.297 μB
SCF iter   2: F=-126761.793604 eV  dr2=3.92e2  M=12.000 μB ∫|m|=12.488 μB
SCF iter  21: F=-127238.517717 eV  dr2=7.31e-1  M=12.000 μB ∫|m|=12.419 μB
SCF iter  40: F=-127242.110972 eV  dr2=6.34e-6  M=12.000 μB ∫|m|=12.118 μB
SCF converged after 40 iterations
Magnetization: 12.0000 μB (248.0000 up, 236.0000 down)
Absolute magnetization: 12.0944 μB (∫|ρ↑−ρ↓|, with the PAW one-centre terms)
E sigma→0 (E₀):  -127242.110972 eV

Our DFT code, spin-polarised r²SCAN+U with U in eV of Er 3.35 (matched to HSE06), polymorph S6, seeded moments: nominal charges (some lines and columns)
Crystal: 52 atoms, lattice volume = 587.628 Å³
Starting moments: Σ|m| = 11.4 μB on 4 of 52 sites
SCF iter   1: dr2=9.24e2  M=0.294 μB ∫|m|=1.232 μB
SCF iter   2: dr2=8.67e1  M=12.267 μB ∫|m|=12.604 μB
SCF iter  12: F=-127235.264733 eV  dr2=8.28e-3  M=12.000 μB ∫|m|=12.061 μB
SCF iter  22: F=-127235.265361 eV  dr2=2.36e-6  M=12.000 μB ∫|m|=12.064 μB
SCF converged after 22 iterations
Magnetization: 12.0000 μB (248.0000 up, 236.0000 down)
Absolute magnetization: 12.0440 μB (∫|ρ↑−ρ↓|, with the PAW one-centre terms)
E sigma→0 (E₀):  -127235.265361 eV

Our DFT code, spin-polarised r²SCAN+U with U in eV of Er 3.35 (matched to HSE06), polymorph S6, seeded moments: last state (some lines and columns)
Crystal: 52 atoms, lattice volume = 587.628 Å³
Starting moments: Σ|m| = 11.8 μB on 4 of 52 sites
SCF iter   1: dr2=9.25e2  M=0.304 μB ∫|m|=1.275 μB
SCF iter   2: dr2=8.93e1  M=12.264 μB ∫|m|=12.861 μB
SCF iter   9: dr2=1.21e-1  M=12.000 μB ∫|m|=12.138 μB
SCF iter  16: F=-127242.111023 eV  dr2=1.96e-5  M=12.000 μB ∫|m|=12.118 μB
SCF converged after 16 iterations
Magnetization: 12.0000 μB (248.0000 up, 236.0000 down)
Absolute magnetization: 12.0944 μB (∫|ρ↑−ρ↓|, with the PAW one-centre terms)
E sigma→0 (E₀):  -127242.111023 eV

Our DFT code, spin-polarised r²SCAN+U with U in eV of Er 3.39 (matched to HSE06), polymorph S7, seeded moments: free atoms (some lines and columns)
Crystal: 52 atoms, lattice volume = 587.414 Å³
Starting moments: Σ|m| = 12 μB on 4 of 52 sites
SCF iter   1: F=-126368.500075 eV  dr2=9.28e2  M=0.284 μB ∫|m|=1.282 μB
SCF iter   2: F=-126804.607927 eV  dr2=3.49e2  M=12.000 μB ∫|m|=12.425 μB
SCF iter  17: F=-127238.031416 eV  dr2=2.09e0  M=12.000 μB ∫|m|=12.145 μB
SCF iter  33: F=-127241.975450 eV  dr2=1.78e-6  M=12.000 μB ∫|m|=12.138 μB
SCF converged after 33 iterations
Magnetization: 12.0000 μB (248.0000 up, 236.0000 down)
Absolute magnetization: 12.1147 μB (∫|ρ↑−ρ↓|, with the PAW one-centre terms)
E sigma→0 (E₀):  -127241.975450 eV

Our DFT code, spin-polarised r²SCAN+U with U in eV of Er 3.39 (matched to HSE06), polymorph S7, seeded moments: nominal charges (some lines and columns)
Crystal: 52 atoms, lattice volume = 587.414 Å³
Starting moments: Σ|m| = 11.4 μB on 4 of 52 sites
SCF iter   1: dr2=9.28e2  M=0.270 μB ∫|m|=1.217 μB
SCF iter   2: dr2=8.67e1  M=12.253 μB ∫|m|=12.591 μB
SCF iter  11: F=-127235.218265 eV  dr2=1.25e-2  M=12.000 μB ∫|m|=12.059 μB
SCF iter  21: F=-127235.225270 eV  dr2=4.48e-6  M=12.000 μB ∫|m|=12.063 μB
SCF converged after 21 iterations
Magnetization: 12.0000 μB (248.0000 up, 236.0000 down)
Absolute magnetization: 12.0434 μB (∫|ρ↑−ρ↓|, with the PAW one-centre terms)
E sigma→0 (E₀):  -127235.225270 eV

Our DFT code, spin-polarised r²SCAN+U with U in eV of Er 3.39 (matched to HSE06), polymorph S7, seeded moments: last state (some lines and columns)
Crystal: 52 atoms, lattice volume = 587.414 Å³
Starting moments: Σ|m| = 11.8 μB on 4 of 52 sites
SCF iter   1: dr2=9.29e2  M=0.279 μB ∫|m|=1.260 μB
SCF iter   2: dr2=9.01e1  M=12.330 μB ∫|m|=12.890 μB
SCF iter  10: F=-127241.502425 eV  dr2=4.55e-1  M=12.000 μB ∫|m|=12.161 μB
SCF iter  18: F=-127241.732644 eV  dr2=3.10e-5  M=12.000 μB ∫|m|=12.134 μB
SCF converged after 18 iterations
Magnetization: 12.0000 μB (248.0000 up, 236.0000 down)
Absolute magnetization: 12.1111 μB (∫|ρ↑−ρ↓|, with the PAW one-centre terms)
E sigma→0 (E₀):  -127241.732644 eV

Our DFT code, spin-polarised r²SCAN+U with U in eV of Er 3.37 (matched to HSE06), polymorph S8, seeded moments: free atoms (some lines and columns)
Crystal: 26 atoms, lattice volume = 291.882 Å³
Starting moments: Σ|m| = 6 μB on 2 of 26 sites
SCF iter   1: F=-63269.617705 eV  dr2=3.67e2  M=0.162 μB ∫|m|=0.616 μB
SCF iter   2: F=-63528.769737 eV  dr2=4.22e1  M=6.250 μB ∫|m|=6.601 μB
SCF iter  11: F=-63620.842142 eV  dr2=3.97e-2  M=6.000 μB ∫|m|=6.057 μB
SCF iter  21: F=-63620.874287 eV  dr2=1.32e-6  M=6.000 μB ∫|m|=6.054 μB
SCF converged after 21 iterations
Magnetization: 6.0000 μB (124.0000 up, 118.0000 down)
Absolute magnetization: 6.0429 μB (∫|ρ↑−ρ↓|, with the PAW one-centre terms)
E sigma→0 (E₀):  -63620.874287 eV

Our DFT code, spin-polarised r²SCAN+U with U in eV of Er 3.37 (matched to HSE06), polymorph S8, seeded moments: nominal charges (some lines and columns)
Crystal: 26 atoms, lattice volume = 291.882 Å³
Starting moments: Σ|m| = 5.7 μB on 2 of 26 sites
SCF iter   1: dr2=3.67e2  M=0.155 μB ∫|m|=0.585 μB
SCF iter   2: dr2=3.58e1  M=6.000 μB ∫|m|=6.155 μB
SCF iter  11: F=-63617.436980 eV  dr2=2.14e-3  M=6.000 μB ∫|m|=6.034 μB
SCF iter  20: F=-63617.437507 eV  dr2=5.96e-6  M=6.000 μB ∫|m|=6.032 μB
SCF converged after 20 iterations
Magnetization: 6.0000 μB (124.0000 up, 118.0000 down)
Absolute magnetization: 6.0220 μB (∫|ρ↑−ρ↓|, with the PAW one-centre terms)
E sigma→0 (E₀):  -63617.437507 eV

Our DFT code, spin-polarised r²SCAN+U with U in eV of Er 3.37 (matched to HSE06), polymorph S8, seeded moments: last state (some lines and columns)
Crystal: 26 atoms, lattice volume = 291.882 Å³
Starting moments: Σ|m| = 5.9 μB on 2 of 26 sites
SCF iter   1: dr2=3.67e2  M=0.160 μB ∫|m|=0.605 μB
SCF iter   2: dr2=3.63e1  M=6.000 μB ∫|m|=6.236 μB
SCF iter   8: dr2=1.50e-2  M=6.000 μB ∫|m|=6.052 μB
SCF iter  15: F=-63620.874287 eV  dr2=2.92e-6  M=6.000 μB ∫|m|=6.054 μB
SCF converged after 15 iterations
Magnetization: 6.0000 μB (124.0000 up, 118.0000 down)
Absolute magnetization: 6.0429 μB (∫|ρ↑−ρ↓|, with the PAW one-centre terms)
E sigma→0 (E₀):  -63620.874287 eV
